# A search for the first reaction for S36: Ca9Ge4Kr5O27

Its self-consistent runs, the preliminary ones and those for corrections included. Energies and band edges depend on the program, functional, cutoff and k-points. VASP's pressures are less well converged than its energies
| Program | Functional | Cutoff (eV) | Cell | Å³/atom | k-points | Energy (eV) | Pressure (GPa) | Largest force (eV/Å) |
| --- | --- | --- | --- | --- | --- | --- | --- | --- |
| VASP | r2scan+rvv10 (spin) | 500 | Kr1 | 54.180 | 10 | −12.25009 |  | 0.0000 |
| VASP | r2scan+rvv10 | 600 | Kr1 | 43.948 | 8 | −12.26889 | 0.001 | 0.0000 |
| VASP | r2scan+rvv10 | 600 | Kr1 | 44.009 | 8 | −12.26890 | 0.000 | 0.0000 |
| VASP | r2scan+rvv10 | 600 | Kr1 | 44.009 | 22 | −12.26941 | −0.014 | 0.0000 |
| VASP | r2scan+rvv10 (spin) | 500 | O8 | 12.975 | 12 | −45.84282 |  | 0.6843 |
| VASP | r2scan+rvv10 (spin) | 600 | O8 | 16.455 | 12 | −46.56322 | 0.073 | 0.0369 |
| VASP | r2scan+rvv10 (spin) | 600 | O8 | 16.382 | 9 | −46.56355 | 0.006 | 0.0039 |
| VASP | r2scan+rvv10 | 500 | O8 | 16.382 | 9 | −40.87446 |  | 0.2175 |
| VASP | r2scan+rvv10 (spin) | 500 | O8 | 16.382 | 9 | −46.54379 |  | 0.1064 |
| VASP | r2scan+rvv10 (spin) | 500 | O8 | 16.382 | 9 | −46.54180 |  | 0.0977 |
| VASP | r2scan+rvv10 (spin) | 500 | O16 | 16.382 | 9 | −93.07050 |  | 0.0945 |
| VASP | r2scan+rvv10 (spin) | 500 | O16 | 16.382 | 10 | −93.08611 |  | 0.0901 |
| VASP | r2scan+rvv10 (spin) | 600 | O8 | 16.382 | 26 | −46.56329 | −0.103 | 0.0045 |
| VASP | r2scan+rvv10 (spin) | 500 | O8 | 12.975 | 24 | −45.84319 |  | 0.6848 |
| VASP | r2scan+rvv10 (spin) | 500 | O8 | 12.975 | 24 | −46.15198 |  | 0.6853 |
| VASP | r2scan+rvv10 (spin) | 500 | O16 | 12.975 | 22 | −92.15458 |  | 0.7489 |
| VASP | r2scan+rvv10 (spin) | 500 | Ca2O4 | 12.325 | 21 | −59.79426 |  | 0.1237 |
| VASP | r2scan+rvv10 | 600 | Ca2O4 | 12.144 | 18 | −59.81788 | 0.023 | 0.0125 |
| VASP | r2scan+rvv10 | 600 | Ca2O4 | 12.144 | 95 | −59.81779 | 0.030 | 0.0126 |
| VASP | r2scan+rvv10 (spin) | 500 | Ca8Ge4O16 | 14.464 | 6 | −319.04652 |  | 0.2041 |
| VASP | r2scan+rvv10 | 600 | Ca8Ge4O16 | 14.283 | 5 | −319.14020 | 0.009 | 0.0185 |
| VASP | r2scan+rvv10 | 600 | Ca8Ge4O16 | 14.283 | 16 | −319.14242 | −0.001 | 0.0193 |
| VASP | r2scan+rvv10 (spin) | 500 | Ca16Ge16O48 | 12.122 | 3 | −885.85436 |  | 0.2712 |
| VASP | r2scan+rvv10 | 600 | Ca16Ge16O48 | 12.010 | 3 | −886.05666 | 0.023 | 0.0239 |
| VASP | r2scan+rvv10 | 600 | Ca16Ge16O48 | 12.010 | 6 | −886.06677 | −0.001 | 0.0235 |
